# A swap for S59: Np5Ge4F28

Its self-consistent runs, the preliminary ones and those for corrections included. Energies and band edges depend on the program, functional, cutoff and k-points. A gap that is reported also takes in k-points off these meshes. Identical rows are listed once
| Program | Functional | Cutoff (eV) | Cell | Å³/atom | k-points | Energy (eV) | Band edges on its mesh (eV) | Pressure (GPa) | Largest force (eV/Å) |
| --- | --- | --- | --- | --- | --- | --- | --- | --- | --- |
| Our DFT code | r2scan+rvv10 (spin) | 500 | Np5Ge4F28 | 15.058 | 11 | −112755.45099 | 5.2653 6.3006 | −0.135 | 0.1366 |
| Our DFT code | r2scan+rvv10 (spin) | 500 | Np5Ge4F28 | 15.051 | 11 | −112755.46590 | 5.2633 6.3250 | 0.001 | 0.0004 |
| Our DFT code | r2scan+rvv10 (spin) | 500 | Np5Ge4F28 | 15.051 | 43 | −112755.46589 | 5.2661 6.3251 | 0.001 | 0.0005 |
| Our DFT code | r2scan+rvv10 (spin) | 500 | Np10Ge8F56 | 15.051 | 6 | −225509.19261 |  | −0.894 | 0.0249 |
| Our DFT code | r2scan+rvv10 (spin) | 500 | Np10Ge8F56 | 15.051 | 6 | −225510.73829 |  | −0.791 | 0.4664 |
| Our DFT code | r2scan+rvv10 (spin) | 500 | Np10Ge8F56 | 15.051 | 6 | −225511.42325 | 5.3150 6.3275 | −0.974 | 0.0161 |
| Our DFT code | r2scan+rvv10 (spin) | 500 | Np5Ge4F28 | 15.051 | 10 | −112755.46598 | 5.2633 6.3252 | 0.000 | 0.0004 |
| Our DFT code | r2scan+rvv10 (spin) | 500 | Np5Ge4F28 | 15.051 | 43 | −112755.46589 | 5.2661 6.3251 |  |  |
| Our DFT code | r2scan+rvv10 (spin) | 500 | Np10Ge8F56 | 15.051 | 6 | −225511.45673 | 5.2767 6.3318 | −1.057 | 0.0199 |
| Our DFT code | r2scan+rvv10 (spin) | 500 | Np10Ge8F56 | 15.051 | 6 | −225511.45696 | 5.2772 6.3553 | −1.058 | 0.0215 |
| Our DFT code | r2scan+rvv10 (spin) | 500 | Np10Ge8F56 | 15.051 | 6 | −225511.13359 | 5.2755 6.4302 | −1.115 | 0.0179 |
| Our DFT code | r2scan+rvv10 (spin) | 500 | Np10Ge8F56 | 15.051 | 6 | −225511.13275 | 5.2746 6.4307 | −1.115 | 0.0295 |
| Our DFT code | r2scan+rvv10 (spin) | 500 | Np5Ge4F28 | 15.051 | 28 | −112755.46596 | 5.2641 6.3248 | 0.001 | 0.0004 |
| Our DFT code | r2scan+rvv10 (spin) | 500 | Np10Ge8F56 | 15.051 | 14 | −225510.63412 | 5.3217 6.2532 | −1.082 | 0.0984 |
| Our DFT code | r2scan+rvv10 (spin) | 500 | Np10Ge8F56 | 15.051 | 14 | −225511.42324 | 5.3141 6.3275 | −0.974 | 0.0161 |
| Our DFT code | r2scan+rvv10 (spin) | 500 | Np10Ge8F56 | 15.051 | 6 | −225510.17953 | 5.9247 6.3966 | −0.016 | 0.0178 |
